# A shear to the peak of the stress for S1: Se4Si3Cl4

Its self-consistent runs, the preliminary ones and those for corrections included. Energies and band edges depend on the cutoff and k-points, and different programs and functionals share no zero. A gap that is reported also takes in k-points off these meshes
| Program | Functional | Cutoff (eV) | Cell | Å³/atom | k-points | Energy (eV) | Band edges on its mesh (eV) | Pressure (GPa) | Largest force (eV/Å) |
| --- | --- | --- | --- | --- | --- | --- | --- | --- | --- |
| Our DFT code | r2scan+rvv10 | 500 | Si6Se8Cl8 | 27.531 | 10 | −56329.36023 | 3.1891 6.1422 | 0.000 | 0.0002 |
| Our DFT code | r2scan+rvv10 | 500 | Si6Se8Cl8 | 27.531 | 31 | −56329.36104 | 3.2138 6.1412 | −0.000 | 0.0010 |
| Our DFT code | r2scan+rvv10 | 500 | Si6Se8Cl8 | 27.531 | 18 | −56329.36018 | 3.2012 6.1381 | −0.005 | 0.0018 |
| Our DFT code | r2scan+rvv10 | 500 | Si6Se8Cl8 | 27.807 | 18 | −56329.35147 | 3.0758 6.0143 | −0.181 | 0.0015 |
| Our DFT code | r2scan+rvv10 | 500 | Si6Se8Cl8 | 27.807 | 18 | −56329.35755 | 3.0956 6.0588 | −0.113 | 0.0008 |
| Our DFT code | r2scan+rvv10 | 500 | Si6Se8Cl8 | 27.807 | 18 | −56329.35691 | 3.1026 6.0468 | −0.084 | 0.0012 |
| Our DFT code | r2scan+rvv10 | 500 | Si6Se8Cl8 | 27.531 | 18 | −56329.35716 | 3.2068 6.1425 | −0.002 | 0.0012 |
| Our DFT code | r2scan+rvv10 | 500 | Si6Se8Cl8 | 27.531 | 18 | −56329.35871 | 3.2012 6.1408 | −0.001 | 0.0016 |
| Our DFT code | r2scan+rvv10 | 500 | Si6Se8Cl8 | 27.534 | 18 | −56329.36029 | 3.2026 6.1434 | 0.001 | 0.0015 |
| Our DFT code | r2scan+rvv10 | 500 | Si6Se8Cl8 | 27.541 | 18 | −56329.35186 | 3.2048 6.1530 | 0.020 | 0.0007 |
| Our DFT code | r2scan+rvv10 | 500 | Si6Se8Cl8 | 27.592 | 18 | −56329.35197 | 3.1847 6.1353 | −0.001 | 0.0006 |
| Our DFT code | r2scan+rvv10 | 500 | Si6Se8Cl8 | 27.669 | 18 | −56329.33529 | 3.1590 6.1272 | 0.011 | 0.0011 |
| Our DFT code | r2scan+rvv10 | 500 | Si6Se8Cl8 | 27.684 | 18 | −56329.33581 | 3.1524 6.1118 | 0.003 | 0.0020 |
| Our DFT code | r2scan+rvv10 | 500 | Si6Se8Cl8 | 27.686 | 18 | −56329.33582 | 3.1508 6.1104 | −0.000 | 0.0012 |
| Our DFT code | r2scan+rvv10 | 500 | Si6Se8Cl8 | 27.564 | 18 | −56329.35707 | 3.1936 6.1391 | −0.002 | 0.0004 |
| Our DFT code | r2scan+rvv10 | 500 | Si6Se8Cl8 | 27.557 | 18 | −56329.35707 | 3.1960 6.1420 | 0.000 | 0.0017 |
| Our DFT code | r2scan+rvv10 | 500 | Si6Se8Cl8 | 27.640 | 18 | −56329.34375 | 3.1678 6.1226 | −0.001 | 0.0005 |
| Our DFT code | r2scan+rvv10 | 500 | Si6Se8Cl8 | 27.640 | 18 | −56329.34375 | 3.1680 6.1243 | −0.000 | 0.0019 |
| Our DFT code | r2scan+rvv10 | 500 | Si6Se8Cl8 | 27.616 | 18 | −56329.34795 | 3.1761 6.1293 | −0.001 | 0.0017 |
| Our DFT code | r2scan+rvv10 | 500 | Si6Se8Cl8 | 27.663 | 18 | −56329.34223 | 3.1584 6.1191 | 0.005 | 0.0005 |
| Our DFT code | r2scan+rvv10 | 500 | Si6Se8Cl8 | 27.646 | 18 | −56329.34317 | 3.1598 6.1073 | −0.004 | 0.0004 |
| Our DFT code | r2scan+rvv10 | 500 | Si6Se8Cl8 | 27.630 | 18 | −56329.34325 | 3.1648 6.1099 | 0.001 | 0.0003 |
